# Excerpts of the magnetic runs: CaCu5P4O16 (part 1 of 3)

The nominal charges in CaCu5P4O16 are Ca +2, Cu +2, P +5 and O -2.

Starting structure, polymorph F1 (state F1-1), as r²SCAN+rVV10 relaxed it
atoms  volume (Å³ an atom)
26     11.096

Our DFT code, linear response in r²SCAN+U, polymorph F1, in a first state, with U in = Cu 4.0 eV, cell repeated 2×1×1
Crystal: 52 atoms, lattice volume = 576.967 Å³
Cu (atom 21 and its equivalents): n₀ = 9.2052, χ₀ = -0.0671 eV⁻¹, χ = -0.0576 eV⁻¹, U = 2.443 eV
Cu (atom 22 and its equivalents): n₀ = 9.2121, χ₀ = -0.0736 eV⁻¹, χ = -0.0618 eV⁻¹, U = 2.580 eV
Cu (atom 25 and its equivalents): n₀ = 9.2067, χ₀ = -0.0737 eV⁻¹, χ = -0.0619 eV⁻¹, U = 2.580 eV

Our DFT code, linear response in r²SCAN+U, polymorph F1, in the lowest state of the search below, with U in = Cu 2.53 eV, cell repeated 2×1×1
Crystal: 52 atoms, lattice volume = 576.967 Å³
Cu (atom 21 and its equivalents): n₀ = 9.2233, χ₀ = -0.0749 eV⁻¹, χ = -0.0625 eV⁻¹, U = 2.627 eV
Cu (atom 22 and its equivalents): n₀ = 9.2312, χ₀ = -0.0821 eV⁻¹, χ = -0.0670 eV⁻¹, U = 2.746 eV
Cu (atom 25 and its equivalents): n₀ = 9.2268, χ₀ = -0.0836 eV⁻¹, χ = -0.0676 eV⁻¹, U = 2.825 eV

U by element, polymorph F1. The U used comes from the state before the last search, as the mean over that element's sites, and the last column is how far it moves when recalculated in that search's lowest state
element  U used (eV)  from             change (eV)
Cu       2.53         linear response  0.18

Occupation-matrix control in r²SCAN+U, polymorph F1, Cu with 9 electrons: 5 of 5 starts converged, and the lowest 5 end within 1 meV an ion of each other
above lowest (eV an ion)  gap (eV)  moments (μB)
0.0000                    1.53      O |m| 0.01 to 0.11 Cu |m| 0.75 to 0.75

Our DFT code, U-ramping in r²SCAN+U, polymorph F1 (some columns)
ramp step   1: up U = 0.0000 eV  F+E_penalty+E_count = -47119.56991005 eV  (n_scf = 25, accepted)
ramp step   2: up U = 0.2500 eV  F+E_penalty+E_count = -47119.39411069 eV  (n_scf = 12, accepted)
ramp step   3: up U = 0.5000 eV  F+E_penalty+E_count = -47119.22044169 eV  (n_scf = 12, accepted)
ramp step   4: up U = 1.0000 eV  F+E_penalty+E_count = -47118.87894191 eV  (n_scf = 12, accepted)
ramp step   5: up U = 1.5000 eV  F+E_penalty+E_count = -47118.54460266 eV  (n_scf = 13, accepted)
ramp step   6: up U = 2.2500 eV  F+E_penalty+E_count = -47118.05554747 eV  (n_scf = 15, accepted)
ramp step   7: up U = 2.5300 eV  F+E_penalty+E_count = -47117.87665518 eV  (n_scf = 13, accepted)

The routes to the ground state at that U, polymorph F1. Each is named for its start, which the run is free to leave. The fillings tried have the nominal charge's count of electrons, or one within an electron of it. Where none of them beat the state that the search began with, an element's lowest filling is that state's
route                          E (eV)        gap (eV)  moments (μB)
lowest of all                  -47117.91729  1.656     O |m| 0.00 to 0.10 Cu -0.75,-0.75,-0.75,-0.75,+0.73
each element's lowest filling  -47117.87665  1.535     O |m| 0.01 to 0.11 Cu +0.75,+0.75,+0.75,+0.75,+0.75
Our code's search              -47117.91729  1.656     O |m| 0.00 to 0.10 Cu -0.75,-0.75,-0.75,-0.75,+0.73
U-ramping                      -47117.87666  1.532     O |m| 0.01 to 0.11 Cu +0.75,+0.75,+0.75,+0.75,+0.75

The state that goes on, after relaxation of the cell and atoms in r²SCAN+U+D4, polymorph F1
state      atoms  volume (Å³ an atom)  space group  E (eV)        gap (eV)  moments (μB)
filling 1  26     11.152               P-1          -47120.35337  1.54      O |m| 0.01 to 0.11 Cu +0.75,+0.75,+0.75,+0.75,+0.75

The primitive cell to which the supercells and wavevectors below refer, and its spins, polymorph F1
a =   4.9515   0.0023   0.0038  (Å; length 4.952)
b =  -0.2569   6.2989  -0.0024  (Å; length 6.304)
c =  -0.1036  -0.4658   9.2964  (Å; length 9.309)
element  fractional position   moment (μB)
Cu       0.0365 0.3331 0.8831  +0.75
Cu       0.4691 0.1434 0.3744  +0.75
Cu       0.9638 0.6669 0.1163  +0.75
Cu       0.5313 0.8571 0.6250  +0.75
Cu       0.5004 0.0003 0.9998  +0.75

Collinear spin orders in r²SCAN+U, polymorph F1: the lowest 14 of 45, each against parallel spins in its own supercell (rows of the matrix on the primitive cell)
supercell    spins       above parallel (meV a primitive cell)  gap (eV)
100/011/002  ududududud  -62.028                                1.91
100/020/001  uuddudduud  -57.007                                1.86
100/020/001  uuduuddudd  -53.086                                1.79
110/020/001  uuddudduud  -50.624                                1.85
100/011/002  uuuuuddddd  -44.228                                1.73
110/020/001  uuududddud  -44.146                                1.83
101/010/002  uddudduudu  -42.345                                1.77
110/020/001  uuuuuddddd  -41.726                                1.80
100/011/002  uuuudddddu  -40.647                                1.83
110/020/001  ududududud  -40.230                                1.79
100/020/001  ududududud  -38.894                                1.75
100/020/001  uuuuuddddd  -38.841                                1.75
100/010/001  uuuud       -38.213                                1.56
100/020/001  udduuduudd  -37.715                                1.69

The order that is called the lowest from here on, polymorph F1
ududududud in 100/011/002


Our DFT code, HSE06, polymorph F1, the lowest order, run in supercell 100/011/002
Crystal: 52 atoms, lattice volume = 579.902 Å³
Magnetization: 0.0000 μB (221.0000 up, 221.0000 down)
Absolute magnetization: 9.8917 μB (∫|ρ↑−ρ↓|, with the PAW one-centre terms)
E sigma→0 (E₀):  -94093.262481 eV

Our DFT code, HSE06, polymorph F1, a rival (uuuuuddddd in 100/011/002), run in supercell 100/011/002
Crystal: 52 atoms, lattice volume = 579.902 Å³
Magnetization: 0.0000 μB (221.0000 up, 221.0000 down)
Absolute magnetization: 10.1164 μB (∫|ρ↑−ρ↓|, with the PAW one-centre terms)
E sigma→0 (E₀):  -94093.240026 eV

That rival above the lowest order, polymorph F1. It is the closest among the orders that fit one supercell with the lowest, kept their moments before the hybrid and differ from it in the fitted pairs' alignments. The hybrid's difference is rounded to a hundredth of a meV
functional  meV a primitive cell
r²SCAN+U    17.800
HSE06       11.230
other orders that lie below that rival in r²SCAN+U and weren't run in HSE06: 3, the nearest within 5.021 meV of the lowest

Classical Monte Carlo on the fitted couplings, without anisotropy, polymorph F1. Those that aren't determined keep the damped fit's own values. The order parameter m is the root of the spins' share in their strongest wavevector, and the other columns are the largest cell's. χ is from the net moment's mean square with nothing subtracted, so in a cell with a net moment it grows with the cell
T (K)  m, 480 spins  m, 960 spins  m, 3600 spins  C (k_B a spin)  χ (μB/T a spin)  net moment / saturation  wavevector
10.8   0.875         0.873         0.869          1.07            0.00159          0.006                    0 0.5 0.5
14.4   0.825         0.825         0.820          1.15            0.00159          0.006                    0 0.5 0.5
19.1   0.754         0.754         0.744          1.21            0.00153          0.007                    0 0.5 0.5
23.6   0.675         0.675         0.662          1.08            0.00165          0.008                    0 0.5 0.5
31.3   0.483         0.494         0.459          1.77            0.00171          0.010                    0 0.5 0.5
41.6   0.258         0.190         0.114          0.72            0.00173          0.012                    0 0.5 0.333
51.4   0.211         0.158         0.089          0.33            0.00146          0.012                    0 0.4 0.667
68.2   0.195         0.145         0.080          0.21            0.00129          0.013                    0 0.4 0.167
84.4   0.192         0.140         0.077          0.10            0.000987         0.012                    0 0.5 0.333

Peaks in that Monte Carlo, polymorph F1
spins  peak of m's variance (K)  maximum of smoothed C (K)  its height (k_B a spin)
480    33.68                     33.6                       1.60
960    34.59                     31.3                       1.56
3600   34.96                     27.2                       1.65
peak of m's variance for 8 sets of couplings drawn from the fit's errors, each cooled through half as many temperatures, 480 spins (K): 26.91, 33.99, 18.22, 41.81, 35.25, 20.77, 27.63, 25.21
their standard deviation (K): 7.86
m at the lowest temperature (1.85 K), from the smallest cell to the largest: 0.980, 0.980, 0.979
the largest cell's strongest wavevector at the 46 temperatures below the peak: 0 0.5 0.5 at 46
its highest m there: 0.979

The lowest order after its own relaxation in r²SCAN+U+D4, polymorph F1. A supercell has its own k-mesh, so this energy doesn't compare with the primitive cell's
state         atoms  volume (Å³ an atom)  space group  E (eV)        gap (eV)  moments (μB)
lowest order  52     11.154               P-1          -94240.83705  1.958     Cu |m| 0.73 to 0.74



Our DFT code, the lowest of the runs with spin–orbit coupling, polymorph F1. Fully relativistic potentials give this energy a zero of its own.
  R²SCAN+U gives a shell that isn't half full too little orbital moment, in an f shell by several times, so its orbital and total
  moments here are unreliable
Magnetization: |M| = 0.0000 μB,  M = (+0.0000, +0.0000, +0.0000) μB
E sigma→0 (E₀):  -94215.028459 eV
--- Hubbard shell moments (per corrected site; Tr N in electrons; μ in μ_B) ---
  shell 0 (Cu): Tr N=9.2270  μ_S=(-0.1266, +0.6806, +0.1451)  μ_L=(-0.0033, +0.0482, +0.0063)  μ=(-0.1300, +0.7287, +0.1514)
  shell 1 (Cu): Tr N=9.2386  μ_S=(+0.1248, -0.6690, -0.1428)  μ_L=(+0.0188, -0.0299, -0.0113)  μ=(+0.1436, -0.6989, -0.1541)
  shell 2 (Cu): Tr N=9.2270  μ_S=(-0.1266, +0.6806, +0.1451)  μ_L=(-0.0034, +0.0481, +0.0063)  μ=(-0.1300, +0.7287, +0.1514)
  shell 3 (Cu): Tr N=9.2386  μ_S=(+0.1248, -0.6690, -0.1428)  μ_L=(+0.0188, -0.0299, -0.0113)  μ=(+0.1436, -0.6989, -0.1541)
  shell 4 (Cu): Tr N=9.2352  μ_S=(-0.1248, +0.6687, +0.1418)  μ_L=(+0.0056, +0.0806, +0.0011)  μ=(-0.1192, +0.7492, +0.1429)
  (the other shells' lines are left out)



Our DFT code, high-frequency dielectric tensor by linear response in HSE06, polymorph F1, and the hybrid's share of exact exchange
  3.034   -0.047   -0.012
 -0.047    3.128   -0.010
 -0.012   -0.010    3.272
3 / trace = 3 / 9.434 = 0.318
Our DFT code warned that the k-mesh looks too coarse for this response.

On the structure relaxed in r2SCAN+EpsX+D4, polymorph F1 (52 atoms, P-1, 10.939 Å³ an atom). The gaps are between the points of a coarse k-mesh, and so are upper limits
method and order                E (eV)        gap (eV)  net moment (μB)  moments (μB)
r2SCAN+EpsX+D4, lowest order    -94209.10121  6.557     0.0              Cu |m| 0.84 to 0.84
r2SCAN+EpsX+D4, parallel spins  -94209.0703   6.256     10.0             Cu |m| 0.84 to 0.85
HSE06+D4, lowest order          -94103.90087  3.772     0.0              Cu |m| 0.79 to 0.79

The lowest order's own cell after that relaxation, and its moments over 0.3 μB, polymorph F1
a =   4.9092  -0.0004   0.0011  (Å; length 4.909)
b =  -0.3657   5.8071   9.2576  (Å; length 10.934)
c =   0.1507  -6.7146   9.2497  (Å; length 11.431)
element  fractional position   moment (μB)
Cu       0.0355 0.6084 0.2746  +0.84
Cu       0.4700 0.2589 0.1150  -0.84
Cu       0.9648 0.3914 0.7250  +0.84
Cu       0.5304 0.7410 0.8845  -0.84
Cu       0.5002 0.9999 0.9998  +0.84
Cu       0.0355 0.1084 0.7746  -0.84
Cu       0.4700 0.7589 0.6150  +0.84
Cu       0.9648 0.8914 0.2250  -0.84
Cu       0.5304 0.2410 0.3845  +0.84
Cu       0.5002 0.4999 0.4998  -0.84

Starting structure, polymorph F3 (state F3-1), as r²SCAN+rVV10 relaxed it
atoms  volume (Å³ an atom)
52     10.879

Our DFT code, linear response in r²SCAN+U, polymorph F3, in a first state, with U in = Cu 4.0 eV, cell repeated 1×1×1
Crystal: 52 atoms, lattice volume = 565.698 Å³
Cu (atom 42 and its equivalents): n₀ = 9.2012, χ₀ = -0.0709 eV⁻¹, χ = -0.0602 eV⁻¹, U = 2.491 eV
Cu (atom 43 and its equivalents): n₀ = 9.2001, χ₀ = -0.0694 eV⁻¹, χ = -0.0593 eV⁻¹, U = 2.465 eV
Cu (atom 44 and its equivalents): n₀ = 9.2405, χ₀ = -0.0768 eV⁻¹, χ = -0.0633 eV⁻¹, U = 2.767 eV
Cu (atom 45 and its equivalents): n₀ = 9.2281, χ₀ = -0.0762 eV⁻¹, χ = -0.0630 eV⁻¹, U = 2.754 eV
Cu (atom 46 and its equivalents): n₀ = 9.2222, χ₀ = -0.0721 eV⁻¹, χ = -0.0608 eV⁻¹, U = 2.570 eV
Cu (atom 50 and its equivalents): n₀ = 9.2367, χ₀ = -0.0750 eV⁻¹, χ = -0.0621 eV⁻¹, U = 2.758 eV

Our DFT code, linear response in r²SCAN+U, polymorph F3, in the lowest state of the search below, with U in = Cu 2.63 eV, cell repeated 1×1×1
Crystal: 52 atoms, lattice volume = 565.698 Å³
Cu (atom 42 and its equivalents): n₀ = 9.2206, χ₀ = -0.0799 eV⁻¹, χ = -0.0657 eV⁻¹, U = 2.699 eV
Cu (atom 43 and its equivalents): n₀ = 9.2188, χ₀ = -0.0780 eV⁻¹, χ = -0.0646 eV⁻¹, U = 2.668 eV
Cu (atom 44 and its equivalents): n₀ = 9.2554, χ₀ = -0.0834 eV⁻¹, χ = -0.0672 eV⁻¹, U = 2.891 eV
Cu (atom 45 and its equivalents): n₀ = 9.2431, χ₀ = -0.0827 eV⁻¹, χ = -0.0667 eV⁻¹, U = 2.885 eV
Cu (atom 46 and its equivalents): n₀ = 9.2363, χ₀ = -0.0777 eV⁻¹, χ = -0.0643 eV⁻¹, U = 2.686 eV
Cu (atom 47 and its equivalents): n₀ = 9.2431, χ₀ = -0.0827 eV⁻¹, χ = -0.0667 eV⁻¹, U = 2.885 eV
Cu (atom 48 and its equivalents): n₀ = 9.2554, χ₀ = -0.0834 eV⁻¹, χ = -0.0672 eV⁻¹, U = 2.891 eV
Cu (atom 49 and its equivalents): n₀ = 9.2188, χ₀ = -0.0780 eV⁻¹, χ = -0.0646 eV⁻¹, U = 2.668 eV
(the other sites' lines are left out, though they count in each element's mean)

U by element, polymorph F3. The U used comes from the state before the last search, as the mean over that element's sites, and the last column is how far it moves when recalculated in that search's lowest state
element  U used (eV)  from             change (eV)
Cu       2.63         linear response  0.16

Occupation-matrix control in r²SCAN+U, polymorph F3, Cu with 9 electrons: 5 of 5 starts converged (the shell has 5 high-spin fillings), and the lowest 5 are listed
start                                  above lowest (eV an ion)  gap (eV)  moments (μB)
↑ z2 xz yz x2-y2 xy, ↓ z2 yz x2-y2 xy  0.0000                    1.75      O |m| 0.01 to 0.11 Cu |m| 0.72 to 0.76
↑ z2 xz yz x2-y2 xy, ↓ z2 xz yz xy     0.0015                    1.71      O |m| 0.01 to 0.11 Cu |m| 0.72 to 0.76
↑ z2 xz yz x2-y2 xy, ↓ xz yz x2-y2 xy  0.0015                    1.72      O |m| 0.01 to 0.11 Cu |m| 0.72 to 0.76
↑ z2 xz yz x2-y2 xy, ↓ z2 xz yz x2-y2  0.0015                    1.72      O |m| 0.01 to 0.11 Cu |m| 0.72 to 0.76
↑ z2 xz yz x2-y2 xy, ↓ z2 xz x2-y2 xy  0.0015                    1.71      O |m| 0.01 to 0.11 Cu |m| 0.72 to 0.76

Our DFT code, U-ramping in r²SCAN+U, polymorph F3 (some columns)
ramp step   1: up U = 0.0000 eV  F+E_penalty+E_count = -94239.21848754 eV  (n_scf = 30, accepted)
ramp step   2: up U = 0.2500 eV  F+E_penalty+E_count = -94238.85568878 eV  (n_scf = 12, accepted)
ramp step   3: up U = 0.5000 eV  F+E_penalty+E_count = -94238.49678334 eV  (n_scf = 12, accepted)
ramp step   4: up U = 1.0000 eV  F+E_penalty+E_count = -94237.78993943 eV  (n_scf = 13, accepted)
ramp step   5: up U = 1.5000 eV  F+E_penalty+E_count = -94237.09685684 eV  (n_scf = 14, accepted)
ramp step   6: up U = 2.2500 eV  F+E_penalty+E_count = -94236.08158739 eV  (n_scf = 15, accepted)
ramp step   7: up U = 2.6300 eV  F+E_penalty+E_count = -94235.57798591 eV  (n_scf = 14, accepted)

The routes to the ground state at that U, polymorph F3. Each is named for its start, which the run is free to leave. The fillings tried have the nominal charge's count of electrons, or one within an electron of it. Where none of them beat the state that the search began with, an element's lowest filling is that state's
route                          E (eV)        gap (eV)  moments (μB)
lowest of all                  -94235.59265  1.753     O |m| 0.01 to 0.11 Cu |m| 0.72 to 0.76
each element's lowest filling  -94235.57798  1.716     O |m| 0.01 to 0.11 Cu |m| 0.72 to 0.76
Our code's search              -94235.59265  1.753     O |m| 0.01 to 0.11 Cu |m| 0.72 to 0.76
U-ramping                      -94235.57799  1.715     O |m| 0.01 to 0.11 Cu |m| 0.72 to 0.76

The state that goes on, after relaxation of the cell and atoms in r²SCAN+U+D4, polymorph F3
state      atoms  volume (Å³ an atom)  space group  E (eV)        gap (eV)  moments (μB)
filling 1  52     10.926               P-1          -94240.60017  1.719     O |m| 0.01 to 0.11 Cu |m| 0.72 to 0.76

The primitive cell to which the supercells and wavevectors below refer, and its spins, polymorph F3
a =   4.8334   0.0077  -0.0014  (Å; length 4.833)
b =  -1.8721   4.9188   0.0001  (Å; length 5.263)
c =  -0.7844  -0.4010  23.8830  (Å; length 23.899)
element  fractional position   moment (μB)
Cu       0.2825 0.1417 0.5753  +0.76
Cu       0.7990 0.1534 0.6610  +0.76
Cu       0.5392 0.5217 0.7365  +0.72
Cu       0.3083 0.8541 0.8196  +0.74
Cu       0.0005 0.0009 0.9999  +0.74
Cu       0.6930 0.1471 0.1803  +0.74
Cu       0.4625 0.4790 0.2634  +0.72
Cu       0.2027 0.8471 0.3389  +0.76
Cu       0.0007 0.5003 0.4999  +0.73
Cu       0.7189 0.8589 0.4245  +0.76

Collinear spin orders in r²SCAN+U, polymorph F3: the lowest 14 of 31, each against parallel spins in its own supercell (rows of the matrix on the primitive cell)
supercell    spins                 above parallel (meV a primitive cell)  gap (eV)
110/020/001  dduddududdduduududuu  -55.664                                1.90
100/010/001  ududududdu            -55.315                                1.97
100/010/001  ududdduddu            -55.294                                1.93
100/010/001  uududududu            -53.789                                1.93
100/010/001  uuduuududu            -53.769                                1.89
100/010/001  uuududuudu            -48.446                                1.87
100/010/001  uuuddduudu            -48.427                                1.82
100/010/001  uudduddudu            -47.779                                1.95
100/020/001  duddudduuddudududuud  -47.636                                1.94
100/010/001  uduuuuuddu            -43.589                                1.87
100/010/001  udduuudddu            -42.501                                1.90
100/011/002  dduuudduduuuddduudud  -40.188                                1.93
100/010/001  uudddduuud            -37.591                                1.81
200/010/001  uuuuuddddddddduuduuu  -35.816                                1.92

The order that is called the lowest from here on, polymorph F3
dduddududdduduududuu in 110/020/001


Our DFT code, HSE06, polymorph F3, the lowest order, run in supercell 110/020/001
Crystal: 104 atoms, lattice volume = 1136.300 Å³
Magnetization: -2.0000 μB (441.0000 up, 443.0000 down)
Absolute magnetization: 20.4660 μB (∫|ρ↑−ρ↓|, with the PAW one-centre terms)
E sigma→0 (E₀):  -188185.828874 eV

Our DFT code, HSE06, polymorph F3, a rival (ududududdu in 100/010/001), run in supercell 110/020/001
Crystal: 104 atoms, lattice volume = 1136.300 Å³
Magnetization: 0.0000 μB (442.0000 up, 442.0000 down)
Absolute magnetization: 20.3483 μB (∫|ρ↑−ρ↓|, with the PAW one-centre terms)
E sigma→0 (E₀):  -188185.823104 eV

That rival above the lowest order, polymorph F3. It is the closest among the orders that fit one supercell with the lowest, kept their moments before the hybrid and differ from it in the fitted pairs' alignments. The hybrid's difference is rounded to a hundredth of a meV
functional  meV a primitive cell
r²SCAN+U    0.349
HSE06       2.880



The lowest order after its own relaxation in r²SCAN+U+D4, polymorph F3. A supercell has its own k-mesh, so this energy doesn't compare with the primitive cell's
state         atoms  volume (Å³ an atom)  space group  E (eV)         gap (eV)  moments (μB)
lowest order  104    10.928               P-1          -188481.31924  1.913     O |m| 0.00 to 0.11 Cu |m| 0.71 to 0.75



Our DFT code, the lowest of the runs with spin–orbit coupling, polymorph F3. Fully relativistic potentials give this energy a zero of its own.
  R²SCAN+U gives a shell that isn't half full too little orbital moment, in an f shell by several times, so its orbital and total
  moments here are unreliable
Magnetization: |M| = 1.9961 μB,  M = (+1.2854, +1.5267, +0.0345) μB
E sigma→0 (E₀):  -188429.494928 eV
--- Hubbard shell moments (per corrected site; Tr N in electrons; μ in μ_B) ---
  shell 0 (Cu): Tr N=9.2207  μ_S=(+0.4635, +0.5503, +0.0122)  μ_L=(+0.0442, +0.0430, +0.0030)  μ=(+0.5077, +0.5933, +0.0151)
  shell 1 (Cu): Tr N=9.2219  μ_S=(+0.4613, +0.5479, +0.0121)  μ_L=(+0.0437, +0.0414, -0.0019)  μ=(+0.5050, +0.5893, +0.0102)
  shell 2 (Cu): Tr N=9.2581  μ_S=(-0.4309, -0.5118, -0.0115)  μ_L=(-0.0285, -0.0344, -0.0252)  μ=(-0.4594, -0.5462, -0.0368)
  shell 3 (Cu): Tr N=9.2452  μ_S=(+0.4400, +0.5230, +0.0115)  μ_L=(+0.0153, +0.0295, -0.0009)  μ=(+0.4553, +0.5525, +0.0105)
  shell 4 (Cu): Tr N=9.2362  μ_S=(+0.4452, +0.5290, +0.0112)  μ_L=(+0.0285, +0.0386, -0.0282)  μ=(+0.4737, +0.5676, -0.0170)
  (the other shells' lines are left out)



Our DFT code, high-frequency dielectric tensor by linear response in HSE06, polymorph F3, and the hybrid's share of exact exchange
  3.245    0.088   -0.019
  0.088    3.246    0.015
 -0.019    0.015    3.173
3 / trace = 3 / 9.664 = 0.31

On the structure relaxed in r2SCAN+EpsX+D4, polymorph F3 (104 atoms, P-1, 10.718 Å³ an atom). The gaps are between the points of a coarse k-mesh, and so are upper limits
method and order                E (eV)         gap (eV)  net moment (μB)  moments (μB)
r2SCAN+EpsX+D4, lowest order    -188419.41604  6.269     -2.0             Cu |m| 0.82 to 0.84
r2SCAN+EpsX+D4, parallel spins  -188419.40798  6.124     20.0             Cu |m| 0.82 to 0.85
HSE06+D4, lowest order          -188207.70481  3.661     -2.0             Cu |m| 0.76 to 0.79

The lowest order's own cell after that relaxation, and its moments over 0.3 μB, polymorph F3
a =   2.9416   4.8933   0.0016  (Å; length 5.709)
b =  -6.6545   4.8743   0.0078  (Å; length 8.249)
c =  -0.7872  -0.3793  23.7666  (Å; length 23.783)
element  fractional position   moment (μB)
Cu       0.2120 0.9280 0.5754  -0.84
Cu       0.4759 0.6752 0.6610  -0.84
Cu       0.5302 0.9903 0.7367  +0.82
Cu       0.5800 0.2750 0.8195  -0.83
Cu       0.0005 0.9999 1.0000  -0.83
Cu       0.4212 0.7248 0.1804  +0.83
Cu       0.4711 0.0095 0.2632  -0.82
Cu       0.5252 0.3249 0.3388  +0.84
Cu       0.2504 0.2498 0.5001  -0.82
Cu       0.7891 0.0719 0.4245  -0.84
Cu       0.7120 0.4279 0.5754  -0.84
Cu       0.9760 0.1751 0.6611  +0.84
Cu       0.0301 0.4903 0.7367  -0.82
Cu       0.0799 0.7749 0.8195  +0.83
Cu       0.5006 0.4999 0.9999  +0.83
Cu       0.9212 0.2249 0.1803  -0.83
Cu       0.9711 0.5095 0.2632  +0.82
Cu       0.0251 0.8249 0.3388  -0.84
Cu       0.7506 0.7499 0.4999  +0.82
Cu       0.2891 0.5718 0.4245  +0.84

Starting structure, polymorph S29, as r²SCAN+rVV10 relaxed it
atoms  volume (Å³ an atom)
52     11.104

Our DFT code, linear response in r²SCAN+U, polymorph S29, in a first state, with U in = Cu 4.0 eV, cell repeated 1×1×1
Crystal: 52 atoms, lattice volume = 577.383 Å³
Cu (atom 42 and its equivalents): n₀ = 9.2018, χ₀ = -0.0679 eV⁻¹, χ = -0.0584 eV⁻¹, U = 2.390 eV
Cu (atom 43 and its equivalents): n₀ = 9.1969, χ₀ = -0.0674 eV⁻¹, χ = -0.0582 eV⁻¹, U = 2.359 eV
Cu (atom 44 and its equivalents): n₀ = 9.2377, χ₀ = -0.0775 eV⁻¹, χ = -0.0636 eV⁻¹, U = 2.806 eV
Cu (atom 45 and its equivalents): n₀ = 9.2314, χ₀ = -0.0786 eV⁻¹, χ = -0.0645 eV⁻¹, U = 2.782 eV
Cu (atom 46 and its equivalents): n₀ = 9.1982, χ₀ = -0.0718 eV⁻¹, χ = -0.0613 eV⁻¹, U = 2.381 eV

Our DFT code, linear response in r²SCAN+U, polymorph S29, in the lowest state of the search below, with U in = Cu 2.54 eV, cell repeated 1×1×1
Crystal: 52 atoms, lattice volume = 577.383 Å³
Cu (atom 42 and its equivalents): n₀ = 9.2206, χ₀ = -0.0761 eV⁻¹, χ = -0.0635 eV⁻¹, U = 2.588 eV
Cu (atom 43 and its equivalents): n₀ = 9.2158, χ₀ = -0.0757 eV⁻¹, χ = -0.0634 eV⁻¹, U = 2.556 eV
Cu (atom 44 and its equivalents): n₀ = 9.2532, χ₀ = -0.0850 eV⁻¹, χ = -0.0679 eV⁻¹, U = 2.961 eV
Cu (atom 45 and its equivalents): n₀ = 9.2487, χ₀ = -0.0862 eV⁻¹, χ = -0.0688 eV⁻¹, U = 2.935 eV
Cu (atom 46 and its equivalents): n₀ = 9.2186, χ₀ = -0.0805 eV⁻¹, χ = -0.0667 eV⁻¹, U = 2.552 eV

U by element, polymorph S29. The U used comes from the state before the last search, as the mean over that element's sites, and the last column is how far it moves when recalculated in that search's lowest state
element  U used (eV)  from             change (eV)
Cu       2.54         linear response  0.18

Occupation-matrix control in r²SCAN+U, polymorph S29, Cu with 9 electrons: 5 of 5 starts converged, and the lowest 5 end within 1 meV an ion of each other
above lowest (eV an ion)  gap (eV)  moments (μB)
0.0000                    1.75      O |m| 0.00 to 0.10 Cu |m| 0.72 to 0.76

Our DFT code, U-ramping in r²SCAN+U, polymorph S29 (some columns)
ramp step   1: up U = 0.0000 eV  F+E_penalty+E_count = -94239.03470557 eV  (n_scf = 28, accepted)
ramp step   2: up U = 0.2500 eV  F+E_penalty+E_count = -94238.67818165 eV  (n_scf = 12, accepted)
ramp step   3: up U = 0.5000 eV  F+E_penalty+E_count = -94238.32536388 eV  (n_scf = 12, accepted)
ramp step   4: up U = 1.0000 eV  F+E_penalty+E_count = -94237.63024674 eV  (n_scf = 12, accepted)
ramp step   5: up U = 1.5000 eV  F+E_penalty+E_count = -94236.94845134 eV  (n_scf = 14, accepted)
ramp step   6: up U = 2.2500 eV  F+E_penalty+E_count = -94235.94962225 eV  (n_scf = 15, accepted)
ramp step   7: up U = 2.5400 eV  F+E_penalty+E_count = -94235.57092176 eV  (n_scf = 14, accepted)

The routes to the ground state at that U, polymorph S29. Each is named for its start, which the run is free to leave. The fillings tried have the nominal charge's count of electrons, or one within an electron of it. Where none of them beat the state that the search began with, an element's lowest filling is that state's
route                          E (eV)        gap (eV)  moments (μB)
lowest of all                  -94235.59989  1.934     Cu |m| 0.71 to 0.75
each element's lowest filling  -94235.57092  1.748     O |m| 0.00 to 0.10 Cu |m| 0.72 to 0.76
Our code's search              -94235.59989  1.934     Cu |m| 0.71 to 0.75
U-ramping                      -94235.57092  1.745     O |m| 0.00 to 0.10 Cu |m| 0.72 to 0.76

The state that goes on, after relaxation of the cell and atoms in r²SCAN+U+D4, polymorph S29
state      atoms  volume (Å³ an atom)  space group  E (eV)        gap (eV)  moments (μB)
filling 1  52     11.128               P-1          -94240.50381  1.743     O |m| 0.00 to 0.10 Cu |m| 0.72 to 0.76

The primitive cell to which the supercells and wavevectors below refer, and its spins, polymorph S29
a =   5.3322   0.0018   0.0091  (Å; length 5.332)
b =  -1.5085   7.0798  -0.0228  (Å; length 7.239)
c =  -0.1739  -2.9700  15.3349  (Å; length 15.621)
element  fractional position   moment (μB)
Cu       0.2859 0.5675 0.3731  +0.76
Cu       0.2312 0.9688 0.3856  +0.77
Cu       0.7590 0.2643 0.3810  +0.73
Cu       0.8431 0.1260 0.1593  +0.72
Cu       0.7076 0.5077 0.1402  +0.75
Cu       0.2421 0.7363 0.6188  +0.73
Cu       0.2934 0.4929 0.8596  +0.75
Cu       0.1581 0.8748 0.8406  +0.72
Cu       0.7701 0.0318 0.6142  +0.77
Cu       0.7153 0.4331 0.6268  +0.76

Collinear spin orders in r²SCAN+U, polymorph S29: the lowest 14 of 38, each against parallel spins in its own supercell (rows of the matrix on the primitive cell)
supercell    spins                 above parallel (meV a primitive cell)  gap (eV)
100/011/002  uddduddududuuuduudud  -84.278                                1.92
101/010/002  uduudududududdududud  -75.355                                2.08
100/011/002  uddudddududuuduuudud  -73.277                                1.85
100/010/001  udddududdu            -72.731                                1.96
100/010/001  uduudududu            -72.690                                1.90
100/010/001  uuddududdu            -72.323                                1.93
100/010/001  uuddududuu            -71.811                                1.90
100/010/001  ududuuuddu            -70.943                                1.91
100/010/001  ududududdu            -70.842                                1.99
100/010/001  uduududuud            -67.367                                1.92
100/010/001  uddudddudu            -60.307                                1.93
100/010/001  uuduuuddud            -60.028                                1.95
101/011/002  duuduuddduudduddduud  -59.179                                1.94
101/011/002  uuuduuuuuudddduduudd  -58.491                                1.93
